# A search for the easiest sulfiding for F1-1: K7Na7Tl7Ag7Hg8O18

Its self-consistent runs, the preliminary ones and those for corrections included. Energies and band edges depend on the cutoff and k-points, and different programs and functionals share no zero
| Program | Functional | Cutoff (eV) | Cell | Å³/atom | k-points | Energy (eV) | Pressure (GPa) | Largest force (eV/Å) |
| --- | --- | --- | --- | --- | --- | --- | --- | --- |
| VASP | r2scan+rvv10 (spin) | 500 | Ag6Hg2 | 18.303 | 9 | −209.60367 |  | 0.0257 |
| VASP | r2scan+rvv10 | 600 | Ag6Hg2 | 17.900 | 12 | −210.14718 | 0.044 | 0.0015 |
| VASP | r2scan+rvv10 (spin) | 500 | Ag6Hg2 | 17.900 | 24 | −209.84891 |  | 0.0394 |
| VASP | r2scan+rvv10 | 500 | Ag6Hg2 | 17.900 | 24 | −209.84891 |  | 0.0335 |
| VASP | r2scan+rvv10 | 600 | Ag6Hg2 | 17.900 | 40 | −209.99710 | 0.099 | 0.0469 |
| VASP | r2scan+rvv10 (spin) | 500 | Tl1Hg15 | 27.606 | 6 | −782.81594 |  | 0.0606 |
| VASP | r2scan+rvv10 | 600 | Tl1Hg15 | 25.848 | 8 | −783.14044 | 0.001 | 0.0150 |
| VASP | r2scan+rvv10 (spin) | 500 | Tl1Hg15 | 25.848 | 10 | −783.08924 |  | 0.0207 |
| VASP | r2scan+rvv10 | 500 | Tl1Hg15 | 25.848 | 10 | −783.08923 |  | 0.0210 |
| VASP | r2scan+rvv10 | 600 | Tl1Hg15 | 25.848 | 21 | −783.16086 | −0.036 | 0.0274 |
| VASP | r2scan+rvv10 (spin) | 500 | K2Hg1O2 | 21.337 | 12 | −82.66192 |  | 0.1277 |
| VASP | r2scan+rvv10 | 600 | K2Hg1O2 | 20.625 | 8 | −82.68436 | 0.037 | 0.0053 |
| VASP | r2scan+rvv10 | 600 | K2Hg1O2 | 20.625 | 30 | −82.68545 | 0.046 | 0.0043 |
| VASP | r2scan+rvv10 (spin) | 500 | Na2Hg1O2 | 15.313 | 12 | −73.00563 |  | 0.1252 |
| VASP | r2scan+rvv10 | 600 | Na2Hg1O2 | 14.838 | 12 | −73.02778 | 0.031 | 0.0040 |
| VASP | r2scan+rvv10 | 600 | Na2Hg1O2 | 14.838 | 30 | −73.02531 | 0.195 | 0.0039 |
| VASP | r2scan+rvv10 (spin) | 500 | K2Tl2O2 | 23.227 | 13 | −139.82937 |  | 0.0550 |
| VASP | r2scan+rvv10 | 600 | K2Tl2O2 | 22.720 | 9 | −139.84174 | 0.015 | 0.0105 |
| VASP | r2scan+rvv10 | 600 | K2Tl2O2 | 22.720 | 50 | −139.83943 | 0.024 | 0.0108 |
| VASP | r2scan+rvv10 (spin) | 500 | Na1Tl1O2 | 13.390 | 16 | −72.49632 |  | 0.0264 |
| VASP | r2scan+rvv10 | 600 | Na1Tl1O2 | 13.206 | 10 | −72.49499 | 0.092 | 0.0036 |
| VASP | r2scan+rvv10 | 600 | Na1Tl1O2 | 13.206 | 48 | −72.49741 | 0.094 | 0.0054 |
| VASP | r2scan+rvv10 | 600 | S1H2 | 650.000 | 1 | −14.82476 | −0.001 | 0.0001 |
| VASP | r2scan+rvv10 | 600 | S1H2 | 650.000 | 1 | −14.82476 | −0.001 | 0.0002 |
| VASP | r2scan+rvv10 | 600 | O1H2 | 650.000 | 1 | −15.06426 | −0.002 | 0.0012 |
| VASP | r2scan+rvv10 (spin) | 500 | Tl2Hg3 | 27.674 | 10 | −251.21065 |  | 0.0053 |
| VASP | r2scan+rvv10 | 600 | Tl2Hg3 | 26.554 | 12 | −251.58825 | 0.012 | 0.0089 |
| VASP | r2scan+rvv10 | 600 | Tl2Hg3 | 26.455 | 14 | −251.49650 | −0.028 | 0.0113 |
| VASP | r2scan+rvv10 (spin) | 500 | Tl2Hg3 | 26.455 | 30 | −251.34191 |  | 0.0755 |
| VASP | r2scan+rvv10 | 500 | Tl2Hg3 | 26.455 | 30 | −251.34191 |  | 0.0762 |
| VASP | r2scan+rvv10 | 600 | Tl2Hg3 | 26.455 | 51 | −251.37111 | 0.157 | 0.0979 |
| VASP | r2scan+rvv10 (spin) | 500 | Na2S1 | 22.973 | 8 | −18.23561 |  | 0.0000 |
| VASP | r2scan+rvv10 | 600 | Na2S1 | 22.516 | 8 | −18.23830 | 0.044 | 0.0000 |
| VASP | r2scan+rvv10 | 600 | Na2S1 | 22.516 | 20 | −18.24119 | 0.156 | 0.0000 |
| VASP | r2scan+rvv10 (spin) | 500 | K1Tl1Hg4 | 28.651 | 8 | −256.62669 |  | 0.0219 |
| VASP | r2scan+rvv10 | 600 | K1Tl1Hg4 | 26.863 | 8 | −256.74275 | −0.052 | 0.0077 |
| VASP | r2scan+rvv10 | 600 | K1Tl1Hg4 | 26.826 | 12 | −256.68232 | 0.010 | 0.0063 |
| VASP | r2scan+rvv10 (spin) | 500 | K1Tl1Hg4 | 26.826 | 21 | −256.46699 |  | 0.1416 |
| VASP | r2scan+rvv10 | 500 | K1Tl1Hg4 | 26.826 | 21 | −256.46699 |  | 0.1341 |
| VASP | r2scan+rvv10 | 600 | K1Tl1Hg4 | 26.826 | 40 | −256.50185 | 0.382 | 0.1143 |
| VASP | r2scan+rvv10 | 600 | K1Tl1Hg4 | 27.146 | 40 | −256.53712 | 0.060 | 0.0000 |
| VASP | r2scan+rvv10 (spin) | 500 | K8S4O16 | 15.361 | 6 | −247.31934 |  | 0.0981 |
| VASP | r2scan+rvv10 | 600 | K8S4O16 | 14.867 | 5 | −247.46121 | 0.055 | 0.0065 |
| VASP | r2scan+rvv10 | 600 | K8S4O16 | 14.867 | 16 | −247.46129 | 0.018 | 0.0074 |
| VASP | r2scan+rvv10 (spin) | 500 | Na12Tl4O8 | 16.868 | 8 | −326.63196 |  | 0.1113 |
| VASP | r2scan+rvv10 | 600 | Na12Tl4O8 | 16.664 | 5 | −326.64971 | −0.048 | 0.0093 |
| VASP | r2scan+rvv10 | 600 | Na12Tl4O8 | 16.664 | 16 | −326.65704 | 0.036 | 0.0102 |
| VASP | r2scan+rvv10 (spin) | 500 | K2Hg7 | 29.691 | 7 | −359.10218 |  | 0.0392 |
| VASP | r2scan+rvv10 | 600 | K2Hg7 | 27.690 | 10 | −359.36810 | 0.023 | 0.0109 |
| VASP | r2scan+rvv10 | 600 | K2Hg7 | 28.069 | 12 | −359.23881 | 0.019 | 0.0034 |
| VASP | r2scan+rvv10 | 600 | K2Hg7 | 28.096 | 12 | −359.23931 | −0.020 | 0.0006 |
| VASP | r2scan+rvv10 (spin) | 500 | K2Hg7 | 28.096 | 19 | −359.23098 |  | 0.0277 |
| VASP | r2scan+rvv10 | 500 | K2Hg7 | 28.096 | 19 | −359.23098 |  | 0.0383 |
| VASP | r2scan+rvv10 | 600 | K2Hg7 | 28.096 | 27 | −359.27660 | 0.023 | 0.0176 |
| VASP | r2scan+rvv10 (spin) | 500 | Tl1Hg3 | 27.363 | 8 | −198.65180 |  | 0.0000 |
| VASP | r2scan+rvv10 | 600 | Tl1Hg3 | 26.364 | 10 | −198.79461 | 0.106 | 0.0000 |
| VASP | r2scan+rvv10 (spin) | 500 | Tl1Hg3 | 26.364 | 19 | −198.78934 |  | 0.0000 |
| VASP | r2scan+rvv10 | 500 | Tl1Hg3 | 26.364 | 19 | −198.78934 |  | 0.0000 |
| VASP | r2scan+rvv10 | 600 | Tl1Hg3 | 26.364 | 56 | −198.81722 | −0.253 | 0.0000 |
| VASP | r2scan+rvv10 (spin) | 500 | Ag8Hg1 | 17.832 | 9 | −198.20646 |  | 0.0385 |
| VASP | r2scan+rvv10 | 600 | Ag8Hg1 | 17.386 | 11 | −198.83191 | 0.036 | 0.0005 |
| VASP | r2scan+rvv10 (spin) | 500 | Ag8Hg1 | 17.386 | 26 | −198.59508 |  | 0.0530 |
| VASP | r2scan+rvv10 | 500 | Ag8Hg1 | 17.386 | 26 | −198.59508 |  | 0.0502 |
| VASP | r2scan+rvv10 | 600 | Ag8Hg1 | 17.386 | 42 | −198.79033 | 0.058 | 0.0717 |
| VASP | r2scan+rvv10 (spin) | 500 | Tl3Hg4 | 27.773 | 9 | −352.56950 |  | 0.1638 |
| VASP | r2scan+rvv10 | 600 | Tl3Hg4 | 27.033 | 16 | −352.76329 | −0.049 | 0.0021 |
| VASP | r2scan+rvv10 | 600 | Tl3Hg4 | 27.019 | 16 | −352.76316 | 0.001 | 0.0035 |
| VASP | r2scan+rvv10 (spin) | 500 | Tl3Hg4 | 27.019 | 34 | −352.67994 |  | 0.0268 |
| VASP | r2scan+rvv10 | 500 | Tl3Hg4 | 27.019 | 34 | −352.67994 |  | 0.0248 |
| VASP | r2scan+rvv10 | 600 | Tl3Hg4 | 27.019 | 57 | −352.71470 | −0.034 | 0.0438 |
| VASP | r2scan+rvv10 (spin) | 500 | Hg6K2Tl1 | 30.100 | 7 | −362.82713 |  | 0.0897 |
| VASP | r2scan+rvv10 | 600 | Hg6K2Tl1 | 28.564 | 10 | −363.05377 | 0.006 | 0.0018 |
| VASP | r2scan+rvv10 | 600 | Hg6K2Tl1 | 28.774 | 7 | −362.95307 | −0.038 | 0.0027 |
| VASP | r2scan+rvv10 (spin) | 500 | Hg6K2Tl1 | 28.774 | 19 | −362.91548 |  | 0.0229 |
| VASP | r2scan+rvv10 | 500 | Hg6K2Tl1 | 28.774 | 19 | −362.91548 |  | 0.0310 |
| VASP | r2scan+rvv10 | 600 | Hg6K2Tl1 | 28.774 | 27 | −362.97534 | 0.095 | 0.0416 |
| VASP | r2scan+rvv10 | 600 | Hg6K2Tl1 | 29.052 | 27 | −363.08942 | 0.034 | 0.0058 |
| VASP | r2scan+rvv10 (spin) | 500 | K3Na1S2O8 | 14.422 | 7 | −118.56690 |  | 0.0992 |
| VASP | r2scan+rvv10 | 600 | K3Na1S2O8 | 14.007 | 6 | −118.64831 | 0.032 | 0.0024 |
| VASP | r2scan+rvv10 | 600 | K3Na1S2O8 | 14.007 | 19 | −118.64886 | 0.022 | 0.0028 |
